# Excerpts of the magnetic runs: MnVFeCl8 (part 2 of 4)

These runs are our DFT code's, and start from VASP's structure. Unless another functional is named they are based on r²SCAN, with a Hubbard U where the polymorph has one.

The nominal charges in MnVFeCl8 are Mn +2, V +4, Fe +2 and Cl -1.

Occupation-matrix control in r²SCAN+U, polymorph S30, Mn with 5 electrons: 5 of 5 starts converged (the shell has 1 high-spin filling), and the lowest 5 are listed
start                        above lowest (eV an ion)  gap (eV)  moments (μB)
↑ z2 xz yz x2-y2 xy, ↓ none  0.0000                    1.91      Cl |m| 0.00 to 0.20 V |m| 1.79 to 1.80 Mn |m| 4.45 to 4.45 Fe |m| 4.08 to 4.09
↑ xz yz xy, ↓ xz xy          2.3313                    1.77      Cl |m| 0.00 to 0.20 V |m| 1.79 to 1.80 Mn |m| 0.93 to 0.93 Fe |m| 4.08 to 4.09
↑ xz yz x2-y2 xy, ↓ xz       2.3582                    0.97      Cl |m| 0.01 to 0.20 V |m| 1.79 to 1.80 Mn |m| 2.77 to 2.79 Fe |m| 4.07 to 4.09
↑ xz yz x2-y2 xy, ↓ yz       2.3594                    0.97      Cl |m| 0.01 to 0.21 V |m| 1.79 to 1.80 Mn |m| 2.77 to 2.79 Fe |m| 4.08 to 4.09
↑ xz yz xy, ↓ xz yz          3.4052                    1.41      Cl |m| 0.01 to 0.20 V |m| 1.79 to 1.80 Mn |m| 0.93 to 0.95 Fe |m| 4.08 to 4.09

Occupation-matrix control in r²SCAN+U, polymorph S30, Fe with 6 electrons: 9 of 9 starts converged (the shell has 5 high-spin fillings), and the lowest 9 are listed
start                         above lowest (eV an ion)  gap (eV)  moments (μB)
↑ z2 xz yz x2-y2 xy, ↓ x2-y2  0.0000                    1.91      Cl |m| 0.00 to 0.20 V |m| 1.79 to 1.80 Mn |m| 4.45 to 4.45 Fe |m| 4.08 to 4.09
↑ z2 xz yz x2-y2 xy, ↓ z2     0.0000                    1.91      Cl |m| 0.00 to 0.20 V |m| 1.79 to 1.80 Mn |m| 4.45 to 4.45 Fe |m| 4.08 to 4.09
↑ z2 xz yz x2-y2 xy, ↓ xz     0.8206                    0.11      Cl |m| 0.00 to 0.14 V |m| 1.80 to 1.80 Mn |m| 4.42 to 4.43 Fe |m| 3.28 to 3.29
↑ z2 xz yz x2-y2 xy, ↓ xy     0.8324                    0.02      Cl |m| 0.00 to 0.15 V |m| 1.79 to 1.80 Mn |m| 4.40 to 4.42 Fe |m| 3.29 to 3.37
↑ z2 xz yz x2-y2 xy, ↓ yz     0.8391                    0.03      Cl |m| 0.00 to 0.14 V |m| 1.79 to 1.80 Mn |m| 4.41 to 4.43 Fe |m| 3.29 to 3.30
↑ yz x2-y2 xy, ↓ yz x2-y2 xy  1.2149                    0.08      Cl |m| 0.00 to 0.15 V |m| 1.78 to 1.80 Mn |m| 4.43 to 4.44 Fe |m| 1.27 to 3.30
↑ xz yz x2-y2 xy, ↓ xz yz     1.5382                    1.02      Cl |m| 0.00 to 0.13 V |m| 1.79 to 1.80 Mn |m| 4.44 to 4.45 Fe |m| 1.33 to 1.35
↑ xz yz xy, ↓ xz yz xy        1.5525                    1.07      Cl |m| 0.00 to 0.12 V |m| 1.78 to 1.80 Mn |m| 4.45 to 4.45 Fe |m| 1.26 to 1.28
↑ xz yz x2-y2 xy, ↓ yz xy     1.8493                    0.75      Cl |m| 0.00 to 0.15 V |m| 1.80 to 1.80 Mn |m| 4.44 to 4.45 Fe |m| 1.39 to 1.41

U-ramping in r²SCAN+U, polymorph S30
share of U  E (eV)        gap (eV)
0           -79962.57527  0.196
0.1         -79960.85268  0.452
0.2         -79959.16036  0.678
0.4         -79955.85854  1.059
0.6         -79952.66031  1.392
0.8         -79949.56025  1.693
1           -79946.55423  1.912

The routes to the ground state at that U, polymorph S30. Each is named for its start, which the run is free to leave. The fillings tried have the nominal charge's count of electrons, or one within an electron of it. Where none of them beat the state that the search began with, an element's lowest filling is that state's
route                          E (eV)        gap (eV)  moments (μB)
lowest of all                  -79946.62414  2.018     Cl |m| 0.00 to 0.20 V -1.80,-1.79,+1.80,+1.80 Mn -4.45,-4.44,+4.45,+4.45 Fe +4.07,+4.08,-4.08,-4.08
each element's lowest filling  -79946.55435  1.917     Cl |m| 0.00 to 0.20 V +1.80,+1.79,+1.80,+1.79 Mn +4.45,+4.45,+4.45,+4.45 Fe +4.08,+4.09,+4.09,+4.09
Our code's search              -79946.62414  2.018     Cl |m| 0.00 to 0.20 V -1.80,-1.79,+1.80,+1.80 Mn -4.45,-4.44,+4.45,+4.45 Fe +4.07,+4.08,-4.08,-4.08
U-ramping                      -79946.55423  1.912     Cl |m| 0.00 to 0.20 V +1.80,+1.79,+1.80,+1.79 Mn +4.45,+4.45,+4.45,+4.45 Fe +4.08,+4.09,+4.09,+4.09

Unlike fillings after relaxation of the cell and atoms in r²SCAN+U+D4, polymorph S30. The spin orders are calculated on filling 2
state      atoms  volume (Å³ an atom)  space group  E (eV)        gap (eV)  moments (μB)
filling 1  44     23.901               P1           -79950.7815   1.997     Cl |m| 0.00 to 0.20 V +1.83,+1.82,+1.83,+1.82 Mn +4.48,+4.47,+4.47,+4.48 Fe +4.10,+4.11,+4.10,+4.10
filling 2  44     23.895               P1           -79950.78324  2.003     Cl |m| 0.00 to 0.20 V +1.83,+1.81,+1.83,+1.81 Mn +4.48,+4.47,+4.47,+4.48 Fe +4.10,+4.11,+4.10,+4.11
filling 3  44     23.811               P1           -79948.17089  1.998     Cl |m| 0.00 to 0.20 V +0.01,-0.00,+0.01,-0.00 Mn +4.47,+4.47,+4.47,+4.47 Fe +4.10,+4.10,+4.10,+4.10

The same in HSE06+D4, polymorph S30
state      E (eV)        gap (eV)  moments (μB)
filling 2  -79786.18474  2.21      Cl |m| 0.01 to 0.21 V +1.77,+1.76,+1.77,+1.76 Mn +4.46,+4.46,+4.46,+4.46 Fe +4.11,+4.12,+4.11,+4.12
filling 3  -79784.10798  2.11      Cl |m| 0.00 to 0.21 V +0.01,+0.00,+0.01,+0.00 Mn +4.46,+4.45,+4.46,+4.46 Fe +4.11,+4.11,+4.11,+4.11

The primitive cell to which the supercells and wavevectors below refer, and its spins, polymorph S30
a =   6.2564   0.0188   0.0000  (Å; length 6.256)
b =   1.1472  12.9767   0.0058  (Å; length 13.027)
c =   0.0405   6.0573  12.9560  (Å; length 14.302)
element  fractional position   moment (μB)
V        0.2275 0.4896 0.7805  +1.83
V        0.2228 0.4865 0.5352  +1.81
V        0.8107 0.9914 0.8432  +1.83
V        0.8030 0.9878 0.5980  +1.81
Mn       0.2253 0.4916 0.0445  +4.47
Mn       0.7223 0.4906 0.9037  +4.47
Mn       0.8090 0.9917 0.1081  +4.47
Mn       0.3063 0.9908 0.9674  +4.48
Fe       0.7247 0.4896 0.1680  +4.10
Fe       0.7271 0.4865 0.4132  +4.11
Fe       0.3072 0.9907 0.2310  +4.10
Fe       0.3074 0.9874 0.4761  +4.11

Collinear spin orders in r²SCAN+U, polymorph S30: the lowest 14 of 33, each against parallel spins in its own supercell (rows of the matrix on the primitive cell)
supercell    spins                     above parallel (meV a primitive cell)  gap (eV)
100/010/001  uuuuuuuudddd              -53.101                                2.03
100/010/001  uudduudddduu              -52.689                                2.10
100/010/001  uudddddddduu              -38.642                                2.04
100/010/001  uuuuududuudd              -21.466                                2.08
100/010/001  uddudduuuudd              -16.384                                2.10
100/010/001  uuuudddddddd              -14.735                                2.03
100/010/001  udduuudduudd              -13.720                                2.08
101/011/002  dddduuuuuuduuduuddddddud  -9.965                                 2.07
100/010/001  uudddddduudd              -8.880                                 2.04
100/010/001  uduuddduuuuu              -8.147                                 2.04
100/010/001  uuuuddddudud              -7.888                                 2.04
100/010/001  ududududuuuu              -7.477                                 2.07
100/010/001  uuddduuduudd              -6.791                                 2.10
100/010/001  uuddduuuddud              -6.297                                 2.08

The order that is called the lowest from here on, polymorph S30
uuuuuuuudddd in 100/010/001

Heisenberg fit, E = −Σ J s·s′ over pairs of unit spins within 7.0 Å, polymorph S30: 33 orders, rms energy 21.326 meV, rms miss of an order that is left out 3.282 meV
pair   distance (Å)  pairs a cell  J (meV)         error (meV)
Fe–Fe  3.49–3.49     2             5.919           0.250
Fe–Fe  6.26–6.27     5             not determined
Fe–Fe  6.85–6.94     6             -0.218          0.089
Fe–Mn  3.58–3.77     6             -1.250          0.099
Fe–Mn  5.89–5.89     1             not determined
Fe–Mn  6.09–6.24     6             -0.181          0.110
Fe–Mn  6.30–6.30     1             not determined
Fe–Mn  6.83–6.95     4             -0.029          0.108
Fe–V   3.56–3.60     4             -3.295          0.115
Fe–V   5.86–5.86     1             0.065           0.302
Fe–V   6.09–6.29     12            -0.285          0.072
Fe–V   6.36–6.37     4             -0.161          0.103
Fe–V   6.75–6.93     4             not determined
Mn–Mn  3.70–3.75     4             0.249           0.118
Mn–Mn  5.87–5.87     1             -0.046          0.291
Mn–Mn  6.19–6.26     5             -0.413          0.192
Mn–Mn  6.87–6.94     4             0.027           0.098
Mn–V   3.57–3.61     4             0.819           0.116
Mn–V   3.79–3.79     2             1.623           0.207
Mn–V   5.86–5.86     1             -0.094          0.294
Mn–V   6.13–6.29     7             0.143           0.106
Mn–V   6.77–6.94     4             not determined
Mn–V   6.98–6.99     2             not determined
V–V    3.53–3.53     2             5.062           0.220
V–V    6.21–6.26     5             0.062           0.181
V–V    6.81–6.93     6             -0.109          0.089

Our DFT code, HSE06, polymorph S30, the lowest order, run in supercell 100/010/001
Crystal: 44 atoms, lattice volume = 1051.362 Å³
Magnetization: 8.0000 μB (204.0000 up, 196.0000 down)
Absolute magnetization: 47.9041 μB (∫|ρ↑−ρ↓|, with the PAW one-centre terms)
E sigma→0 (E₀):  -79777.497330 eV

Our DFT code, HSE06, polymorph S30, a rival (uudduudddduu in 100/010/001), run in supercell 100/010/001
Crystal: 44 atoms, lattice volume = 1051.362 Å³
Magnetization: 0.0000 μB (200.0000 up, 200.0000 down)
Absolute magnetization: 47.8817 μB (∫|ρ↑−ρ↓|, with the PAW one-centre terms)
E sigma→0 (E₀):  -79777.497287 eV

That rival above the lowest order, polymorph S30. It is the closest among the orders that fit one supercell with the lowest, kept their moments before the hybrid and differ from it in the fitted pairs' alignments. The hybrid's difference is rounded to a hundredth of a meV
functional  meV a primitive cell
r²SCAN+U    0.412
HSE06       0.040

Classical Monte Carlo on the fitted couplings, without anisotropy, polymorph S30. Those that aren't determined keep the damped fit's own values. The order parameter m is the root of the spins' share in their strongest wavevector, and the other columns are the largest cell's. χ is from the net moment's mean square with nothing subtracted, so in a cell with a net moment it grows with the cell
T (K)  m, 288 spins  m, 1536 spins  m, 4320 spins  C (k_B a spin)  χ (μB/T a spin)  net moment / saturation  wavevector
6.4    0.862         0.849          0.845          1.13            0.139            0.008                    0 0.5 0
8.5    0.816         0.800          0.791          1.05            0.129            0.009                    0 0.5 0
10.5   0.768         0.747          0.744          1.18            0.122            0.010                    0 0.5 0
13.9   0.696         0.658          0.649          1.28            0.0953           0.010                    0 0.5 0
18.5   0.550         0.508          0.480          1.46            0.082            0.010                    0 0.5 0
22.9   0.405         0.228          0.153          0.95            0.0829           0.012                    0 0.333 0
30.4   0.335         0.171          0.107          0.49            0.0732           0.013                    0 0.333 0
40.3   0.328         0.157          0.098          0.36            0.0604           0.013                    0.1 0.333 0
50     0.327         0.153          0.095          0.24            0.0491           0.013                    0 0 0.167

Peaks in that Monte Carlo, polymorph S30
spins  peak of m's variance (K)  maximum of smoothed C (K)  its height (k_B a spin)
288    20.5                      21.3                       1.45
1536   21.26                     21.3                       1.36
4320   21.29                     18.5                       1.35
peak of m's variance for 8 sets of couplings drawn from the fit's errors, each cooled through half as many temperatures, 288 spins (K): 18.57, 23.57, 15.77, 18.68, 7.98, 17.34, 19.73, 22.23
their standard deviation (K): 4.76
m at the lowest temperature (1.17 K), from the smallest cell to the largest: 0.973, 0.972, 0.971
the largest cell's strongest wavevector at the 45 temperatures below the peak: 0 0.5 0 at 45
its highest m there: 0.971

The lowest order after its own relaxation in r²SCAN+U+D4, polymorph S30
state         atoms  volume (Å³ an atom)  space group  E (eV)        gap (eV)  moments (μB)
lowest order  44     23.897               P1           -79950.83873  2.013     Cl |m| 0.00 to 0.20 V +1.83,+1.82,+1.83,+1.82 Mn +4.47,+4.47,+4.46,+4.47 Fe -4.09,-4.10,-4.09,-4.10



Our DFT code, the lowest of the runs with spin–orbit coupling, polymorph S30. Fully relativistic potentials give this energy a zero of its own.
  R²SCAN+U gives a shell that isn't half full too little orbital moment, in an f shell by several times, so its orbital and total
  moments here are unreliable
Magnetization: |M| = 8.0011 μB,  M = (+3.4528, +6.4881, -3.1623) μB
E sigma→0 (E₀):  -79922.588384 eV
--- Hubbard shell moments (per corrected site; Tr N in electrons; μ in μ_B) ---
  shell 0 (V): Tr N=3.2432  μ_S=(+0.9102, +1.7104, -0.8336)  μ_L=(-0.0067, -0.0135, +0.0197)  μ=(+0.9035, +1.6969, -0.8140)
  shell 1 (V): Tr N=3.2255  μ_S=(+0.9001, +1.6913, -0.8243)  μ_L=(-0.0143, -0.0269, +0.0198)  μ=(+0.8858, +1.6644, -0.8044)
  shell 2 (V): Tr N=3.2433  μ_S=(+0.9103, +1.7106, -0.8337)  μ_L=(-0.0066, -0.0135, +0.0196)  μ=(+0.9037, +1.6971, -0.8141)
  shell 3 (V): Tr N=3.2240  μ_S=(+0.9003, +1.6918, -0.8245)  μ_L=(-0.0142, -0.0268, +0.0200)  μ=(+0.8861, +1.6650, -0.8045)
  shell 4 (Mn): Tr N=5.2240  μ_S=(+2.0464, +3.8458, -1.8743)  μ_L=(+0.0007, +0.0019, -0.0009)  μ=(+2.0471, +3.8477, -1.8752)
  (the other shells' lines are left out)



Our DFT code, high-frequency dielectric tensor by linear response in HSE06, polymorph S30, and the hybrid's share of exact exchange
  3.763   -0.079    0.017
 -0.079    3.075    0.297
  0.017    0.297    3.668
3 / trace = 3 / 10.506 = 0.286
Our DFT code warned that the k-mesh looks too coarse for this response.

On the structure relaxed in r2SCAN+EpsX+D4, polymorph S30 (44 atoms, P1, 23.28 Å³ an atom). The gaps are between the points of a coarse k-mesh, and so are upper limits
method and order                E (eV)        gap (eV)  net moment (μB)  moments (μB)
r2SCAN+EpsX+D4, lowest order    -79947.38351  3.985     8.0              Cl |m| 0.01 to 0.19 V +1.76,+1.77,+1.76,+1.77 Mn +4.48,+4.49,+4.48,+4.50 Fe -4.19,-4.19,-4.19,-4.19
r2SCAN+EpsX+D4, parallel spins  -79947.32973  3.948     48.0             Cl |m| 0.00 to 0.20 V +1.76,+1.76,+1.76,+1.76 Mn +4.49,+4.50,+4.48,+4.50 Fe +4.19,+4.20,+4.19,+4.20
HSE06+D4, lowest order          -79786.52961  2.221     8.0              Cl |m| 0.01 to 0.21 V +1.74,+1.74,+1.74,+1.74 Mn +4.43,+4.44,+4.43,+4.44 Fe -4.08,-4.09,-4.08,-4.09

The lowest order's own cell after that relaxation, and its moments over 0.3 μB, polymorph S30
a =   6.2021   0.0025  -0.0104  (Å; length 6.202)
b =   1.1037  12.8498  -0.0296  (Å; length 12.897)
c =   0.0031   5.9658  12.8404  (Å; length 14.159)
element  fractional position   moment (μB)
V        0.2260 0.4892 0.7803  +1.76
V        0.2250 0.4876 0.5346  +1.77
V        0.8070 0.9906 0.8428  +1.76
V        0.8034 0.9883 0.5972  +1.77
Mn       0.2265 0.4900 0.0453  +4.48
Mn       0.7248 0.4896 0.9035  +4.49
Mn       0.8079 0.9901 0.1085  +4.48
Mn       0.3066 0.9896 0.9668  +4.50
Fe       0.7267 0.4899 0.1696  -4.19
Fe       0.7256 0.4877 0.4148  -4.19
Fe       0.3072 0.9910 0.2321  -4.19
Fe       0.3042 0.9882 0.4773  -4.19

Starting structure, polymorph S32, as r²SCAN+rVV10 relaxed it
atoms  volume (Å³ an atom)
44     22.885

Our DFT code, linear response in r²SCAN+U, polymorph S32, in a first state, with U in = Fe 4.0 eV, Mn 4.0 eV, V 4.0 eV, cell repeated 2×1×1
Crystal: 88 atoms, lattice volume = 2013.880 Å³
V (atom 32 and its equivalents): n₀ = 3.2817, χ₀ = -0.2875 eV⁻¹, χ = -0.1309 eV⁻¹, U = 4.159 eV
V (atom 33 and its equivalents): n₀ = 3.2711, χ₀ = -0.2875 eV⁻¹, χ = -0.1313 eV⁻¹, U = 4.138 eV
V (atom 34 and its equivalents): n₀ = 3.2828, χ₀ = -0.2882 eV⁻¹, χ = -0.1311 eV⁻¹, U = 4.159 eV
V (atom 35 and its equivalents): n₀ = 3.2708, χ₀ = -0.2873 eV⁻¹, χ = -0.1313 eV⁻¹, U = 4.138 eV
Mn (atom 36 and its equivalents): n₀ = 5.2148, χ₀ = -0.0488 eV⁻¹, χ = -0.0430 eV⁻¹, U = 2.735 eV
Mn (atom 37 and its equivalents): n₀ = 5.2150, χ₀ = -0.0492 eV⁻¹, χ = -0.0432 eV⁻¹, U = 2.806 eV
Mn (atom 38 and its equivalents): n₀ = 5.2148, χ₀ = -0.0487 eV⁻¹, χ = -0.0430 eV⁻¹, U = 2.732 eV
Mn (atom 39 and its equivalents): n₀ = 5.2148, χ₀ = -0.0492 eV⁻¹, χ = -0.0432 eV⁻¹, U = 2.806 eV
Fe (atom 40 and its equivalents): n₀ = 5.8395, χ₀ = -0.2476 eV⁻¹, χ = -0.1249 eV⁻¹, U = 3.967 eV
Fe (atom 41 and its equivalents): n₀ = 5.8385, χ₀ = -0.2502 eV⁻¹, χ = -0.1253 eV⁻¹, U = 3.982 eV
Fe (atom 42 and its equivalents): n₀ = 5.8392, χ₀ = -0.2474 eV⁻¹, χ = -0.1249 eV⁻¹, U = 3.967 eV
Fe (atom 43 and its equivalents): n₀ = 5.8389, χ₀ = -0.2502 eV⁻¹, χ = -0.1253 eV⁻¹, U = 3.981 eV

Our DFT code, linear response in r²SCAN+U, polymorph S32, in the lowest state of the search below, with U in = Fe 3.97 eV, Mn 2.77 eV, V 4.15 eV, cell repeated 2×1×1
Crystal: 88 atoms, lattice volume = 2013.880 Å³
V (atom 32 and its equivalents): n₀ = 3.2758, χ₀ = -0.2860 eV⁻¹, χ = -0.1306 eV⁻¹, U = 4.158 eV
V (atom 33 and its equivalents): n₀ = 3.2650, χ₀ = -0.2854 eV⁻¹, χ = -0.1309 eV⁻¹, U = 4.137 eV
V (atom 34 and its equivalents): n₀ = 3.2769, χ₀ = -0.2867 eV⁻¹, χ = -0.1308 eV⁻¹, U = 4.158 eV
V (atom 35 and its equivalents): n₀ = 3.2647, χ₀ = -0.2852 eV⁻¹, χ = -0.1308 eV⁻¹, U = 4.136 eV
Mn (atom 36 and its equivalents): n₀ = 5.2389, χ₀ = -0.0569 eV⁻¹, χ = -0.0488 eV⁻¹, U = 2.891 eV
Mn (atom 37 and its equivalents): n₀ = 5.2388, χ₀ = -0.0575 eV⁻¹, χ = -0.0491 eV⁻¹, U = 2.971 eV
Mn (atom 38 and its equivalents): n₀ = 5.2389, χ₀ = -0.0568 eV⁻¹, χ = -0.0488 eV⁻¹, U = 2.886 eV
Mn (atom 39 and its equivalents): n₀ = 5.2386, χ₀ = -0.0574 eV⁻¹, χ = -0.0491 eV⁻¹, U = 2.972 eV
Fe (atom 40 and its equivalents): n₀ = 5.8404, χ₀ = -0.2480 eV⁻¹, χ = -0.1250 eV⁻¹, U = 3.968 eV
Fe (atom 41 and its equivalents): n₀ = 5.8394, χ₀ = -0.2507 eV⁻¹, χ = -0.1254 eV⁻¹, U = 3.984 eV
Fe (atom 42 and its equivalents): n₀ = 5.8400, χ₀ = -0.2478 eV⁻¹, χ = -0.1249 eV⁻¹, U = 3.968 eV
Fe (atom 43 and its equivalents): n₀ = 5.8397, χ₀ = -0.2506 eV⁻¹, χ = -0.1254 eV⁻¹, U = 3.982 eV

U by element, polymorph S32. The U used comes from the state before the last search, as the mean over that element's sites, and the last column is how far it moves when recalculated in that search's lowest state
element  U used (eV)  from             change (eV)
Fe       3.97         linear response  0.01
Mn       2.77         linear response  0.16
V        4.15         linear response  0.0

Occupation-matrix control in r²SCAN+U, polymorph S32, V with 2 electrons: 12 of 12 starts converged (the shell has 10 high-spin fillings), and the lowest 10 are listed
start               above lowest (eV an ion)  gap (eV)  moments (μB)
↑ xz yz, ↓ none     0.0000                    1.92      Cl |m| 0.00 to 0.20 V |m| 1.79 to 1.80 Mn |m| 4.45 to 4.45 Fe |m| 4.09 to 4.09
↑ z2 yz, ↓ none     0.0000                    1.92      Cl |m| 0.00 to 0.20 V |m| 1.79 to 1.80 Mn |m| 4.45 to 4.45 Fe |m| 4.09 to 4.09
↑ z2 xz, ↓ none     0.0000                    1.92      Cl |m| 0.00 to 0.20 V |m| 1.79 to 1.80 Mn |m| 4.45 to 4.45 Fe |m| 4.09 to 4.09
↑ yz x2-y2, ↓ none  0.0000                    1.92      Cl |m| 0.00 to 0.20 V |m| 1.79 to 1.80 Mn |m| 4.45 to 4.45 Fe |m| 4.09 to 4.09
↑ x2-y2 xy, ↓ none  0.0000                    1.92      Cl |m| 0.00 to 0.20 V |m| 1.79 to 1.80 Mn |m| 4.45 to 4.45 Fe |m| 4.09 to 4.09
↑ z2 x2-y2, ↓ none  0.0000                    1.92      Cl |m| 0.00 to 0.20 V |m| 1.79 to 1.80 Mn |m| 4.45 to 4.45 Fe |m| 4.09 to 4.09
↑ xz xy, ↓ none     0.0739                    1.94      Cl |m| 0.00 to 0.20 V |m| 1.78 to 1.79 Mn |m| 4.44 to 4.45 Fe |m| 4.08 to 4.09
↑ yz xy, ↓ none     0.1732                    1.66      Cl |m| 0.01 to 0.20 V |m| 1.78 to 1.78 Mn |m| 4.45 to 4.45 Fe |m| 4.08 to 4.09
↑ yz, ↓ yz          0.6421                    1.92      Cl |m| 0.00 to 0.20 V |m| 0.00 to 0.01 Mn |m| 4.44 to 4.45 Fe |m| 4.08 to 4.09
↑ xz, ↓ xz          0.6421                    1.92      Cl |m| 0.00 to 0.20 V |m| 0.00 to 0.01 Mn |m| 4.44 to 4.45 Fe |m| 4.08 to 4.09

Occupation-matrix control in r²SCAN+U, polymorph S32, Mn with 5 electrons: 5 of 5 starts converged (the shell has 1 high-spin filling), and the lowest 5 are listed
start                        above lowest (eV an ion)  gap (eV)  moments (μB)
↑ z2 xz yz x2-y2 xy, ↓ none  0.0000                    1.92      Cl |m| 0.00 to 0.20 V |m| 1.79 to 1.80 Mn |m| 4.45 to 4.45 Fe |m| 4.08 to 4.09
↑ xz yz xy, ↓ xz xy          2.3336                    1.87      Cl |m| 0.01 to 0.20 V |m| 1.79 to 1.80 Mn |m| 0.92 to 0.93 Fe |m| 4.08 to 4.09
↑ xz yz x2-y2 xy, ↓ xz       2.3594                    0.99      Cl |m| 0.00 to 0.20 V |m| 1.79 to 1.80 Mn |m| 2.77 to 2.80 Fe |m| 4.07 to 4.09
↑ xz yz x2-y2 xy, ↓ yz       2.3679                    0.98      Cl |m| 0.00 to 0.20 V |m| 1.79 to 1.80 Mn |m| 2.77 to 2.80 Fe |m| 4.07 to 4.09
↑ xz yz xy, ↓ xz yz          3.4384                    1.46      Cl |m| 0.00 to 0.20 V |m| 1.79 to 1.80 Mn |m| 0.94 to 0.95 Fe |m| 4.08 to 4.09

Occupation-matrix control in r²SCAN+U, polymorph S32, Fe with 6 electrons: 9 of 9 starts converged (the shell has 5 high-spin fillings), and the lowest 9 are listed
start                         above lowest (eV an ion)  gap (eV)  moments (μB)
↑ z2 xz yz x2-y2 xy, ↓ x2-y2  0.0000                    1.92      Cl |m| 0.00 to 0.20 V |m| 1.79 to 1.80 Mn |m| 4.45 to 4.45 Fe |m| 4.09 to 4.09
↑ z2 xz yz x2-y2 xy, ↓ z2     0.0000                    1.92      Cl |m| 0.00 to 0.20 V |m| 1.79 to 1.80 Mn |m| 4.45 to 4.45 Fe |m| 4.08 to 4.09
↑ z2 xz yz x2-y2 xy, ↓ xz     0.8250                    0.08      Cl |m| 0.00 to 0.15 V |m| 1.80 to 1.80 Mn |m| 4.41 to 4.43 Fe |m| 3.28 to 3.30
↑ z2 xz yz x2-y2 xy, ↓ xy     0.8380                    0.03      Cl |m| 0.00 to 0.16 V |m| 1.79 to 1.80 Mn |m| 4.40 to 4.41 Fe |m| 3.30 to 3.38
↑ z2 xz yz x2-y2 xy, ↓ yz     0.8449                    0.00      Cl |m| 0.00 to 0.14 V |m| 1.80 to 1.80 Mn |m| 4.41 to 4.42 Fe |m| 3.29 to 3.31
↑ xz yz x2-y2 xy, ↓ xz yz     1.5382                    0.99      Cl |m| 0.00 to 0.12 V |m| 1.79 to 1.80 Mn |m| 4.44 to 4.45 Fe |m| 1.32 to 1.35
↑ xz yz xy, ↓ xz yz xy        1.5534                    1.08      Cl |m| 0.00 to 0.12 V |m| 1.78 to 1.80 Mn |m| 4.44 to 4.45 Fe |m| 1.27 to 1.27
↑ xz yz x2-y2 xy, ↓ yz xy     1.8523                    0.70      Cl |m| 0.00 to 0.15 V |m| 1.80 to 1.80 Mn |m| 4.44 to 4.45 Fe |m| 1.39 to 1.42
↑ yz x2-y2 xy, ↓ yz x2-y2 xy  4.2804                    0.64      Cl |m| 0.00 to 0.12 V |m| 0.00 to 1.78 Mn |m| 0.91 to 2.73 Fe |m| 1.31 to 1.33

U-ramping in r²SCAN+U, polymorph S32
share of U  E (eV)        gap (eV)
0           -79962.56851  0.247
0.1         -79960.84583  0.493
0.2         -79959.15344  0.702
0.4         -79955.8515   1.061
0.6         -79952.65308  1.384
0.8         -79949.55289  1.678
1           -79946.5468   1.914

The routes to the ground state at that U, polymorph S32. Each is named for its start, which the run is free to leave. The fillings tried have the nominal charge's count of electrons, or one within an electron of it. Where none of them beat the state that the search began with, an element's lowest filling is that state's
route                          E (eV)        gap (eV)  moments (μB)
lowest of all                  -79946.61798  1.946     Cl |m| 0.00 to 0.20 V +1.80,+1.80,+1.80,+1.80 Mn +4.45,+4.44,+4.45,+4.44 Fe -4.08,-4.08,-4.07,-4.08
each element's lowest filling  -79946.54695  1.916     Cl |m| 0.00 to 0.20 V +1.80,+1.79,+1.80,+1.79 Mn +4.45,+4.45,+4.45,+4.45 Fe +4.09,+4.09,+4.08,+4.09
Our code's search              -79946.61798  1.946     Cl |m| 0.00 to 0.20 V +1.80,+1.80,+1.80,+1.80 Mn +4.45,+4.44,+4.45,+4.44 Fe -4.08,-4.08,-4.07,-4.08
U-ramping                      -79946.5468   1.914     Cl |m| 0.00 to 0.20 V +1.80,+1.79,+1.80,+1.79 Mn +4.45,+4.45,+4.45,+4.45 Fe +4.09,+4.09,+4.09,+4.09

Unlike fillings after relaxation of the cell and atoms in r²SCAN+U+D4, polymorph S32. The spin orders are calculated on filling 2
state      atoms  volume (Å³ an atom)  space group  E (eV)        gap (eV)  moments (μB)
filling 1  44     23.866               P1           -79950.77928  1.984     Cl |m| 0.00 to 0.20 V +1.83,+1.82,+1.83,+1.82 Mn +4.47,+4.48,+4.47,+4.47 Fe +4.10,+4.11,+4.10,+4.10
filling 2  44     23.876               P1           -79950.78015  1.982     Cl |m| 0.00 to 0.20 V +1.83,+1.82,+1.83,+1.81 Mn +4.47,+4.48,+4.47,+4.47 Fe +4.10,+4.10,+4.10,+4.11
filling 3  44     23.793               P1           -79948.16933  1.974     Cl |m| 0.00 to 0.20 V +0.01,-0.00,+0.01,-0.00 Mn +4.47,+4.47,+4.47,+4.47 Fe +4.10,+4.10,+4.10,+4.10

The same in HSE06+D4, polymorph S32
state      E (eV)        gap (eV)  moments (μB)
filling 2  -79786.18104  2.219     Cl |m| 0.01 to 0.21 V +1.77,+1.76,+1.77,+1.76 Mn +4.46,+4.46,+4.46,+4.46 Fe +4.11,+4.12,+4.11,+4.12
filling 3  -79784.11262  2.115     Cl |m| 0.00 to 0.21 V +0.01,+0.00,+0.01,+0.00 Mn +4.46,+4.46,+4.46,+4.45 Fe +4.11,+4.11,+4.11,+4.11

The primitive cell to which the supercells and wavevectors below refer, and its spins, polymorph S32
a =   6.2556   0.0159   0.0016  (Å; length 6.256)
b =   1.1688  12.9485   0.0060  (Å; length 13.001)
c =   0.0636   6.0277  12.9753  (Å; length 14.307)
element  fractional position   moment (μB)
V        0.1475 0.4907 0.8008  +1.83
V        0.1401 0.4876 0.5557  +1.82
V        0.2251 0.9915 0.4892  +1.83
V        0.2184 0.9887 0.2440  +1.81
Mn       0.1440 0.4915 0.0659  +4.47
Mn       0.6423 0.4901 0.9248  +4.48
Mn       0.2221 0.9917 0.7541  +4.47
Mn       0.7203 0.9901 0.6131  +4.47
Fe       0.6425 0.4881 0.1891  +4.10
Fe       0.6462 0.4858 0.4337  +4.11
Fe       0.7210 0.9901 0.8770  +4.10
Fe       0.7240 0.9875 0.1218  +4.11

Collinear spin orders in r²SCAN+U, polymorph S32: the lowest 14 of 33, each against parallel spins in its own supercell (rows of the matrix on the primitive cell)
supercell    spins         above parallel (meV a primitive cell)  gap (eV)
100/010/001  uuuuuuuudddd  -54.052                                2.00
100/010/001  uudduudddduu  -49.991                                2.08
100/010/001  uuddduuddduu  -33.418                                2.04
100/010/001  uudduddudduu  -31.547                                2.04
100/010/001  uuuudududddd  -31.275                                2.10
100/010/001  uuuudduddddd  -23.648                                2.02
100/010/001  uudduudduddu  -14.223                                2.09
100/010/001  uddudduuuudd  -13.750                                2.09
100/010/001  uudddduuuuuu  -13.526                                2.07
100/010/001  udduuudduudd  -11.053                                2.07
100/010/001  uududddddddd  -10.260                                2.00
100/010/001  uuuudddduuuu  -9.296                                 2.02
100/010/001  uudddduuuddu  -9.261                                 2.10
100/010/001  uuddudduuudd  -4.598                                 2.06

The order that is called the lowest from here on, polymorph S32
uuuuuuuudddd in 100/010/001

Heisenberg fit, E = −Σ J s·s′ over pairs of unit spins within 7.0 Å, polymorph S32: 33 orders, rms energy 24.886 meV, rms miss of an order that is left out 4.353 meV
pair   distance (Å)  pairs a cell  J (meV)         error (meV)
Fe–Fe  3.49–3.49     2             5.649           0.374
Fe–Fe  6.22–6.26     7             not determined
Fe–Fe  6.86–6.94     2             not determined
Fe–Mn  3.58–3.78     6             -1.236          0.154
Fe–Mn  5.82–5.90     2             -0.056          0.286
Fe–Mn  6.08–6.21     5             -0.230          0.158
Fe–Mn  6.31–6.31     1             not determined
Fe–Mn  6.74–6.93     5             not determined
Fe–V   3.56–3.61     4             -3.364          0.187
Fe–V   6.10–6.26     9             -0.096          0.106
Fe–V   6.36–6.36     4             -0.179          0.159
Fe–V   6.78–6.92     10            -0.074          0.093
Fe–V   6.98–6.98     2             not determined
Mn–Mn  3.71–3.75     4             0.399           0.189
Mn–Mn  6.21–6.26     7             not determined
Mn–V   3.57–3.61     4             0.786           0.187
Mn–V   3.79–3.80     2             1.459           0.378
Mn–V   5.82–5.91     2             -0.166          0.285
Mn–V   6.12–6.22     5             0.011           0.150
Mn–V   6.32–6.32     1             not determined
Mn–V   6.75–6.93     5             not determined
Mn–V   6.96–6.99     3             not determined
V–V    3.53–3.53     2             5.435           0.355
V–V    6.22–6.29     7             not determined
V–V    6.88–6.91     2             not determined

Our DFT code, HSE06, polymorph S32, the lowest order, run in supercell 100/010/001
Crystal: 44 atoms, lattice volume = 1050.547 Å³
Magnetization: 8.0000 μB (204.0000 up, 196.0000 down)
Absolute magnetization: 47.8984 μB (∫|ρ↑−ρ↓|, with the PAW one-centre terms)
E sigma→0 (E₀):  -79777.486045 eV

Our DFT code, HSE06, polymorph S32, a rival (uudduudddduu in 100/010/001), run in supercell 100/010/001
Crystal: 44 atoms, lattice volume = 1050.547 Å³
Magnetization: 0.0000 μB (200.0000 up, 200.0000 down)
Absolute magnetization: 47.8955 μB (∫|ρ↑−ρ↓|, with the PAW one-centre terms)
E sigma→0 (E₀):  -79777.482587 eV

That rival above the lowest order, polymorph S32. It is the closest among the orders that fit one supercell with the lowest, kept their moments before the hybrid and differ from it in the fitted pairs' alignments. The hybrid's difference is rounded to a hundredth of a meV
functional  meV a primitive cell
r²SCAN+U    4.061
HSE06       3.460

Classical Monte Carlo on the fitted couplings, without anisotropy, polymorph S32. Those that aren't determined keep the damped fit's own values. The order parameter m is the root of the spins' share in their strongest wavevector, and the other columns are the largest cell's. χ is from the net moment's mean square with nothing subtracted, so in a cell with a net moment it grows with the cell
T (K)  m, 288 spins  m, 1536 spins  m, 4320 spins  C (k_B a spin)  χ (μB/T a spin)  net moment / saturation  wavevector
4.54   0.838         0.860          0.866          1.12            0.644            0.014                    0 0.5 0
5.62   0.840         0.831          0.819          1.33            0.615            0.016                    0 0.5 0
7.45   0.750         0.753          0.730          0.99            0.696            0.019                    0 0.5 0
9.89   0.710         0.681          0.642          1.23            0.5              0.020                    0 0.5 0
12.2   0.624         0.553          0.568          1.38            0.235            0.015                    0 0.5 0
16.2   0.506         0.369          0.306          1.78            0.165            0.014                    0 0.333 0
20.1   0.380         0.213          0.146          0.96            0.11             0.013                    0 0.333 0
26.6   0.340         0.173          0.109          0.63            0.0883           0.013                    0 0.333 0
35.4   0.332         0.160          0.099          0.44            0.0687           0.013                    0 0.333 0

Peaks in that Monte Carlo, polymorph S32
spins  peak of m's variance (K)  maximum of smoothed C (K)  its height (k_B a spin)
288    7.4                       16.2                       1.36
1536   12.7                      16.2                       1.66
4320   15.02                     16.2                       1.66
peak of m's variance for 8 sets of couplings drawn from the fit's errors, each cooled through half as many temperatures, 288 spins (K): 18.45, 6.88, 12.04, 14.36, 14.8, 19.59, 14.93, 11.81
their standard deviation (K): 4.0
m at the lowest temperature (1.1 K), from the smallest cell to the largest: 0.966, 0.964, 0.965
the largest cell's strongest wavevector at the 40 temperatures below the peak: 0 0.5 0 at 40
its highest m there: 0.965

The lowest order after its own relaxation in r²SCAN+U+D4, polymorph S32
state         atoms  volume (Å³ an atom)  space group  E (eV)        gap (eV)  moments (μB)
lowest order  44     23.873               P1           -79950.83644  1.981     Cl |m| 0.00 to 0.20 V +1.83,+1.83,+1.83,+1.82 Mn +4.46,+4.47,+4.46,+4.47 Fe -4.09,-4.10,-4.09,-4.10



Our DFT code, the lowest of the runs with spin–orbit coupling, polymorph S32. Fully relativistic potentials give this energy a zero of its own.
  R²SCAN+U gives a shell that isn't half full too little orbital moment, in an f shell by several times, so its orbital and total
  moments here are unreliable
Magnetization: |M| = 8.0011 μB,  M = (+3.4878, +6.4934, -3.1127) μB
E sigma→0 (E₀):  -79922.581962 eV
--- Hubbard shell moments (per corrected site; Tr N in electrons; μ in μ_B) ---
  shell 0 (V): Tr N=3.2435  μ_S=(+0.9205, +1.7139, -0.8215)  μ_L=(-0.0070, -0.0141, +0.0199)  μ=(+0.9135, +1.6998, -0.8016)
  shell 1 (V): Tr N=3.2302  μ_S=(+0.9152, +1.7040, -0.8168)  μ_L=(-0.0125, -0.0229, +0.0222)  μ=(+0.9027, +1.6811, -0.7946)
  shell 2 (V): Tr N=3.2435  μ_S=(+0.9198, +1.7125, -0.8208)  μ_L=(-0.0067, -0.0137, +0.0195)  μ=(+0.9131, +1.6987, -0.8013)
  shell 3 (V): Tr N=3.2262  μ_S=(+0.9113, +1.6967, -0.8132)  μ_L=(-0.0138, -0.0257, +0.0209)  μ=(+0.8975, +1.6710, -0.7923)
  shell 4 (Mn): Tr N=5.2244  μ_S=(+2.0669, +3.8484, -1.8445)  μ_L=(+0.0007, +0.0019, -0.0009)  μ=(+2.0676, +3.8503, -1.8454)
  (the other shells' lines are left out)



Our DFT code, high-frequency dielectric tensor by linear response in HSE06, polymorph S32, and the hybrid's share of exact exchange
  3.768   -0.080    0.019
 -0.080    3.076    0.292
  0.019    0.292    3.674
3 / trace = 3 / 10.518 = 0.285
Our DFT code warned that the k-mesh looks too coarse for this response.

On the structure relaxed in r2SCAN+EpsX+D4, polymorph S32 (44 atoms, P1, 23.28 Å³ an atom). The gaps are between the points of a coarse k-mesh, and so are upper limits
method and order                E (eV)        gap (eV)  net moment (μB)  moments (μB)
r2SCAN+EpsX+D4, lowest order    -79947.44731  3.958     8.0              Cl |m| 0.01 to 0.19 V +1.76,+1.77,+1.76,+1.77 Mn +4.48,+4.49,+4.48,+4.49 Fe -4.19,-4.19,-4.19,-4.19
r2SCAN+EpsX+D4, parallel spins  -79947.39298  3.949     48.0             Cl |m| 0.00 to 0.20 V +1.76,+1.76,+1.76,+1.76 Mn +4.48,+4.50,+4.48,+4.50 Fe +4.19,+4.20,+4.19,+4.20
HSE06+D4, lowest order          -79786.53325  2.217     8.0              Cl |m| 0.01 to 0.21 V +1.74,+1.74,+1.74,+1.74 Mn +4.43,+4.44,+4.43,+4.44 Fe -4.08,-4.09,-4.08,-4.09

The lowest order's own cell after that relaxation, and its moments over 0.3 μB, polymorph S32
a =   6.2039  -0.0003  -0.0105  (Å; length 6.204)
b =   1.1258  12.8313  -0.0253  (Å; length 12.881)
c =   0.0226   5.9453  12.8570  (Å; length 14.165)
element  fractional position   moment (μB)
V        0.1450 0.4900 0.8010  +1.76
V        0.1424 0.4878 0.5555  +1.77
V        0.2214 0.9909 0.4885  +1.76
V        0.2190 0.9895 0.2428  +1.77
Mn       0.1446 0.4906 0.0665  +4.48
Mn       0.6444 0.4899 0.9243  +4.49
Mn       0.2215 0.9899 0.7542  +4.48
Mn       0.7207 0.9887 0.6122  +4.49
Fe       0.6444 0.4886 0.1908  -4.19
Fe       0.6437 0.4867 0.4357  -4.19
Fe       0.7217 0.9904 0.8780  -4.19
Fe       0.7205 0.9883 0.1230  -4.19

Starting structure, polymorph S71, as r²SCAN+rVV10 relaxed it
atoms  volume (Å³ an atom)
22     23.076

Our DFT code, linear response in r²SCAN+U, polymorph S71, in a first state, with U in = Fe 4.0 eV, Mn 4.0 eV, V 4.0 eV, cell repeated 2×1×1
Crystal: 44 atoms, lattice volume = 1015.352 Å³
V (atom 16 and its equivalents): n₀ = 3.2926, χ₀ = -0.2863 eV⁻¹, χ = -0.1307 eV⁻¹, U = 4.160 eV
Mn (atom 18 and its equivalents): n₀ = 5.2056, χ₀ = -0.0470 eV⁻¹, χ = -0.0417 eV⁻¹, U = 2.673 eV
Fe (atom 20 and its equivalents): n₀ = 5.8492, χ₀ = -0.2644 eV⁻¹, χ = -0.1283 eV⁻¹, U = 4.014 eV

Our DFT code, linear response in r²SCAN+U, polymorph S71, in the lowest state of the search below, with U in = Fe 4.01 eV, Mn 2.67 eV, V 4.16 eV, cell repeated 2×1×1
Crystal: 44 atoms, lattice volume = 1015.352 Å³
V (atom 16 and its equivalents): n₀ = 3.2861, χ₀ = -0.2842 eV⁻¹, χ = -0.1303 eV⁻¹, U = 4.157 eV
Mn (atom 18 and its equivalents): n₀ = 5.2310, χ₀ = -0.0556 eV⁻¹, χ = -0.0480 eV⁻¹, U = 2.847 eV
Fe (atom 20 and its equivalents): n₀ = 5.8489, χ₀ = -0.2642 eV⁻¹, χ = -0.1282 eV⁻¹, U = 4.015 eV
